# Phonons of S16 in DFT: Sr5Ge2Cl2

Calculated with VASP (r²SCAN+rVV10) and phonopy.

## The displacements

| Run | Atom | Displacement (Å) | Energy above the undisplaced cell (meV) | Restoring force over displacement (eV/Å²) | Electronic steps |
| --- | --- | --- | --- | --- | --- |
| 1 | Cl 1 | 0.0200 0.0000 0.0000 | 0.62 | 1.235 | 10 |
| 2 | Cl 1 | −0.0058 0.0142 0.0129 | −0.02 | 2.442 | 12 |
| 3 | Cl 1 | 0.0058 −0.0142 0.0129 | 0.62 | 3.616 | 10 |
| 4 | Cl 2 | 0.0200 0.0000 0.0000 | 0.23 | 1.477 | 10 |
| 5 | Cl 2 | −0.0058 0.0142 0.0129 | 0.78 | 3.309 | 12 |
| 6 | Cl 2 | 0.0058 −0.0142 0.0129 | 1.07 | 3.363 | 10 |
| 7 | Ge 9 | 0.0200 0.0000 0.0000 | 0.71 | 2.887 | 10 |
| 8 | Ge 9 | −0.0058 0.0142 0.0129 | 1.01 | 5.318 | 10 |
| 9 | Ge 9 | 0.0058 −0.0142 0.0129 | 2.02 | 4.638 | 10 |
| 10 | Ge 10 | 0.0200 0.0000 0.0000 | 0.49 | 3.519 | 10 |
| 11 | Ge 10 | −0.0058 0.0142 0.0129 | 1.00 | 4.719 | 10 |
| 12 | Ge 10 | 0.0058 −0.0142 0.0129 | −0.16 | 4.234 | 10 |
| 13 | Sr 17 | 0.0200 0.0000 0.0000 | 0.89 | 2.138 | 10 |
| 14 | Sr 17 | −0.0058 0.0142 0.0129 | 0.91 | 4.135 | 9 |
| 15 | Sr 17 | 0.0058 −0.0142 0.0129 | 1.21 | 3.602 | 10 |
| 16 | Sr 19 | 0.0200 0.0000 0.0000 | 0.20 | 1.890 | 10 |
| 17 | Sr 19 | −0.0058 0.0142 0.0129 | 0.66 | 3.772 | 10 |
| 18 | Sr 19 | 0.0058 −0.0142 0.0129 | 0.62 | 5.239 | 10 |
| 19 | Sr 20 | 0.0200 0.0000 0.0000 | 0.57 | 2.646 | 10 |
| 20 | Sr 20 | −0.0058 0.0142 0.0129 | 0.89 | 3.558 | 10 |
| 21 | Sr 20 | 0.0058 −0.0142 0.0129 | 1.30 | 5.319 | 10 |
| 22 | Sr 23 | −0.0058 0.0142 0.0129 | 0.35 | 3.454 | 10 |
| 23 | Sr 23 | 0.0200 0.0000 0.0000 | 0.91 | 4.497 | 13 |
| 24 | Sr 24 | −0.0058 0.0142 0.0129 | 0.41 | 3.373 | 10 |
| 25 | Sr 24 | 0.0200 0.0000 0.0000 | 1.05 | 5.218 | 10 |
| 26 | Sr 25 | 0.0200 0.0000 0.0000 | 0.93 | 4.962 | 9 |
| 27 | Sr 25 | −0.0058 0.0142 0.0129 | 0.64 | 4.078 | 10 |
| 28 | Sr 25 | 0.0058 −0.0142 0.0129 | 1.09 | 3.319 | 10 |
| 29 | Cl 1 | −0.0200 0.0000 0.0000 | −0.13 | 1.108 | 10 |
| 30 | Cl 1 | 0.0058 −0.0142 −0.0129 | 0.99 | 2.297 | 10 |
| 31 | Cl 1 | −0.0058 0.0142 −0.0129 | 0.84 | 3.559 | 11 |
| 32 | Cl 2 | −0.0200 0.0000 0.0000 | 0.36 | 1.434 | 10 |
| 33 | Cl 2 | 0.0058 −0.0142 −0.0129 | 0.54 | 3.192 | 10 |
| 34 | Cl 2 | −0.0058 0.0142 −0.0129 | 0.28 | 3.297 | 10 |
| 35 | Ge 9 | −0.0200 0.0000 0.0000 | 0.46 | 2.886 | 10 |
| 36 | Ge 9 | 0.0058 −0.0142 −0.0129 | 1.10 | 5.063 | 10 |
| 37 | Ge 9 | −0.0058 0.0142 −0.0129 | −0.13 | 4.695 | 10 |
| 38 | Ge 10 | −0.0200 0.0000 0.0000 | 0.96 | 3.444 | 10 |
| 39 | Ge 10 | 0.0058 −0.0142 −0.0129 | 0.91 | 4.627 | 10 |
| 40 | Ge 10 | −0.0058 0.0142 −0.0129 | 1.91 | 4.231 | 10 |
| 41 | Sr 17 | −0.0200 0.0000 0.0000 | −0.03 | 2.077 | 10 |
| 42 | Sr 17 | 0.0058 −0.0142 −0.0129 | 0.75 | 4.097 | 10 |
| 43 | Sr 17 | −0.0058 0.0142 −0.0129 | 0.26 | 3.642 | 11 |
| 44 | Sr 19 | −0.0200 0.0000 0.0000 | 0.57 | 1.837 | 9 |
| 45 | Sr 19 | 0.0058 −0.0142 −0.0129 | 0.86 | 3.704 | 10 |
| 46 | Sr 19 | −0.0058 0.0142 −0.0129 | 1.51 | 5.279 | 10 |
| 47 | Sr 20 | −0.0200 0.0000 0.0000 | 0.48 | 2.552 | 11 |
| 48 | Sr 20 | 0.0058 −0.0142 −0.0129 | 0.55 | 3.556 | 11 |
| 49 | Sr 20 | −0.0058 0.0142 −0.0129 | 0.85 | 5.296 | 10 |
| 50 | Sr 23 | 0.0058 −0.0142 −0.0129 | 1.06 | 3.498 | 10 |
| 51 | Sr 24 | 0.0058 −0.0142 −0.0129 | 0.97 | 3.414 | 10 |
| 52 | Sr 25 | −0.0200 0.0000 0.0000 | 1.08 | 4.987 | 10 |
| 53 | Sr 25 | 0.0058 −0.0142 −0.0129 | 1.02 | 4.086 | 10 |
| 54 | Sr 25 | −0.0058 0.0142 −0.0129 | 0.25 | 3.279 | 10 |
| 55 | Sr 23 | −0.0200 0.0000 0.0000 | 0.91 | 4.497 | 10 |
| 56 | Sr 24 | −0.0200 0.0000 0.0000 | 1.05 | 5.217 | 9 |

## The run that the report quotes

```
DAV:   4    -0.594694894476E+03    0.19105E-01   -0.16805E-01  5160   0.204E+00    0.343E+00
DAV:   5    -0.594697297963E+03   -0.24035E-02   -0.20390E-02  5784   0.365E-01    0.444E-01
DAV:   6    -0.594697154206E+03    0.14376E-03   -0.82025E-04  5240   0.160E-01    0.234E-01
DAV:   7    -0.594697058017E+03    0.96188E-04   -0.14428E-04  5072   0.607E-02    0.826E-02
DAV:   8    -0.594697038877E+03    0.19141E-04   -0.16128E-05  4248   0.168E-02    0.104E-02
DAV:   9    -0.594697037444E+03    0.14327E-05   -0.22145E-06  2888   0.957E-03    0.277E-02
DAV:  10    -0.594697036427E+03    0.10169E-05   -0.63259E-07  2304   0.459E-03
   1 F= -.59469704E+03 E0= -.59469704E+03  d E =-.115976E-12
```

```
  FREE ENERGIE OF THE ION-ELECTRON SYSTEM (eV)
  ---------------------------------------------------
  free  energy   TOTEN  =      -594.69703643 eV

  energy  without entropy=     -594.69703643  energy(sigma->0) =     -594.69703643
 POSITION                                       TOTAL-FORCE (eV/Angst)
 -----------------------------------------------------------------------------------
     -1.50375      5.17668      4.83056        -0.017716      0.006624      0.023605
      2.12187      0.71083      3.40219         0.005921      0.011713     -0.020265
      2.22330      3.86547      4.83056        -0.018210     -0.005335      0.024912
      5.33223     -0.71083      3.40219        -0.000062     -0.011796     -0.019537
      5.23080     -3.86547      4.83056         0.018184      0.008370      0.023857
      5.33224      0.71083     11.62852        -0.002761      0.010605     -0.018691
      8.95785     -5.17668      4.83056         0.018700     -0.006727      0.025047
      2.12186     -0.71083     11.62852         0.003028     -0.012406     -0.019742
     -1.88828      6.28406      9.35660        -0.001606      0.040981     -0.040396
      2.03218      7.29538      7.15251         0.020880     -0.037477      0.031992
      1.83876      2.75809      9.35660        -0.004102     -0.035693     -0.043523
      5.42192     -7.29538      7.15251        -0.001301      0.028479      0.044333
      5.61534     -2.75809      9.35660         0.004604      0.036885     -0.041802
      1.69487     -1.74677      7.15251        -0.014575     -0.034177      0.039401
      9.34238     -6.28406      9.35660         0.012465     -0.035292     -0.038167
      5.75923      1.74677      7.15251         0.014480      0.033025      0.036998
      2.48090     -2.22311      4.14638        -0.023899      0.006590     -0.025015
      4.97320      2.22311      4.14638         0.020929     -0.002713     -0.018795
      5.96442      3.29777     10.18891         0.009677     -0.008222      0.021805
      5.98543      1.29342     14.55547         0.006578      0.008206     -0.028869
      2.23737      5.74438     10.18891         0.012514      0.001912      0.024018
      1.46867     -1.29342     14.55547         0.010739      0.004679     -0.004383
     -0.00000      0.00000      1.19650         0.044568     -0.000282      0.027988
      3.74705      0.00000      0.73919        -0.104360      0.001505      0.022105
      3.80479      4.31670      7.34884         0.004879      0.022892     -0.009652
      0.07774      4.72546      7.34884         0.001519     -0.024125     -0.009000
      4.97321     -2.22311     12.37271         0.022825      0.004640     -0.022590
      2.48089      2.22311     12.37271        -0.022479     -0.004521     -0.021079
      5.21673     -5.74438     10.18891        -0.006446     -0.015280      0.019549
      1.46868      1.29342      6.32913         0.002504      0.001184     -0.017990
      1.48968     -3.29777     10.18891        -0.009065      0.008779      0.021063
      5.98542     -1.29342      6.32913        -0.001292     -0.002155     -0.014728
      3.72705     -0.00000      8.96552        -0.000277     -0.000030      0.021511
     -0.00000      0.00000      9.42284         0.000244      0.000326      0.027280
      3.64931     -4.31670      7.34884        -0.002352     -0.023611     -0.010322
      7.37636     -4.72546      7.34884        -0.004732      0.022449     -0.010920
 -----------------------------------------------------------------------------------
    total drift:                               -0.000008     -0.000145      0.013606
```

## Frequencies at the wave vectors that the supercell holds, in THz

Further known sources of error: the phonons' missing dipole–dipole term.
